# Powder patterns and thermal motion: HfMo3F22, polymorph F1

DFT here is VASP in r²SCAN+rVV10.

The nominal charges in HfMo3F22 are Hf +4, Mo +6 and F -1.

Conventional cell of polymorph F1 in DFT, without thermal expansion
Polymorph F1's values are those of ordering F1-1 (P1, 52 atoms) alone. It stands for 100% of the weight at 300 K, which is its own and that of any other orderings that weren't calculated and are assigned to it. It is periodic, so disorder among the sites isn't included.
| Space group | a (Å) | b | c | α (°) | β | γ |
| --- | --- | --- | --- | --- | --- | --- |
| P1 | 4.998 | 9.639 | 15.016 | 90.2 | 96.4 | 99.0 |

Its highest X-ray peaks from 2θ = 3.1° to 70°, simulated for a wavelength of 1.5406 Å and lines 0.12° wide, each given by the reflection that adds the most at its top, and how far the learned potential's own cell would shift that
| h k l | d (Å) | 2θ (°) | Peak's height (highest = 100) | Shift in 2θ (°) |
| --- | --- | --- | --- | --- |
| 0 0 1 | 14.919 | 5.92 | 37 | −0.08 |
| 0 2 −1 | 4.562 | 19.44 | 100 | −0.20 |
| −1 1 2 | 4.145 | 21.42 | 57 | −0.27 |
| 1 1 1 | 3.856 | 23.05 | 47 | −0.32 |
| 1 −1 2 | 3.795 | 23.42 | 43 | −0.28 |
| 1 1 −3 | 3.341 | 26.66 | 29 | −0.39 |

Mean square displacements in F1 at 300 K, in the learned potential (Å²)
| F | Mo | Hf |
| --- | --- | --- |
| 0.0472 | 0.0298 | 0.0228 |

Limits and warnings
Texture, absorption, anomalous scattering and diffuse scattering are left out.
No thermal expansion could be calculated for F1, so its cell is the static one, and a warm sample's lines would shift.
Each ordering is periodic, so lines that come only from its order would be weaker, broader or absent in a disordered sample.
With the force constants interpolated between the supercell's own wave vectors, F1 has imaginary modes down to 0.75i THz, which are left out of any sum that meets them. At q = (−1/17, −7/17, −2/17) in the conventional cell's reciprocal axes, interpolation gives 0.75i THz, and a supercell that holds that wave vector gives 0.37 THz. So that mode is an artefact of the interpolation. False softness tends to overstate the atoms' thermal motion, and makes other values that hang on the lowest modes less sure.
In F1 47% of the rms force at 300 K isn't harmonic, so its values at that temperature and above are rough.
No separate long-range electric term is added to the phonons, so the splitting of longitudinal from transverse optical modes is missing at Γ and rough near it.
